# A search for the first reaction for F1-1: Na4Tl2Zn12Ag3Hg3Au36

Its self-consistent runs, the preliminary ones and those for corrections included. Energies and band edges depend on the program, functional, cutoff and k-points. VASP's pressures are less well converged than its energies
| Program | Functional | Cutoff (eV) | Cell | Å³/atom | k-points | Energy (eV) | Pressure (GPa) | Largest force (eV/Å) |
| --- | --- | --- | --- | --- | --- | --- | --- | --- |
| VASP | r2scan+rvv10 (spin) | 500 | Zn1Au1 | 15.577 | 14 | −58.32017 |  | 0.0000 |
| VASP | r2scan+rvv10 | 600 | Zn1Au1 | 15.433 | 35 | −58.35325 | 0.051 | 0.0000 |
| VASP | r2scan+rvv10 (spin) | 500 | Zn1Au1 | 15.433 | 60 | −58.35395 |  | 0.0000 |
| VASP | r2scan+rvv10 | 500 | Zn1Au1 | 15.433 | 60 | −58.35395 |  | 0.0000 |
| VASP | r2scan+rvv10 | 600 | Zn1Au1 | 15.433 | 140 | −58.36257 | −0.174 | 0.0000 |
| VASP | r2scan+rvv10 (spin) | 500 | Zn4Au12 | 16.820 | 8 | −629.19982 |  | 0.0458 |
| VASP | r2scan+rvv10 | 600 | Zn4Au12 | 16.355 | 12 | −629.49944 | −0.130 | 0.0105 |
| VASP | r2scan+rvv10 (spin) | 500 | Zn4Au12 | 16.355 | 27 | −629.42991 |  | 0.0326 |
| VASP | r2scan+rvv10 | 500 | Zn4Au12 | 16.355 | 27 | −629.42991 |  | 0.0357 |
| VASP | r2scan+rvv10 | 600 | Zn4Au12 | 16.355 | 42 | −629.50328 | 0.212 | 0.0704 |
| VASP | r2scan+rvv10 (spin) | 500 | Tl1Hg3 | 27.363 | 8 | −198.65180 |  | 0.0000 |
| VASP | r2scan+rvv10 | 600 | Tl1Hg3 | 26.381 | 10 | −198.79467 | 0.054 | 0.0000 |
| VASP | r2scan+rvv10 (spin) | 500 | Tl1Hg3 | 26.381 | 19 | −198.78901 |  | 0.0000 |
| VASP | r2scan+rvv10 | 500 | Tl1Hg3 | 26.381 | 19 | −198.78901 |  | 0.0000 |
| VASP | r2scan+rvv10 | 600 | Tl1Hg3 | 26.381 | 56 | −198.81708 | −0.273 | 0.0000 |
| VASP | r2scan+rvv10 (spin) | 500 | Au2Zn1Ag1 | 16.673 | 16 | −126.71312 |  | 0.0466 |
| VASP | r2scan+rvv10 | 600 | Au2Zn1Ag1 | 16.256 | 18 | −126.76081 | −0.077 | 0.0013 |
| VASP | r2scan+rvv10 (spin) | 500 | Au2Zn1Ag1 | 16.256 | 50 | −126.73096 |  | 0.0316 |
| VASP | r2scan+rvv10 | 500 | Au2Zn1Ag1 | 16.256 | 50 | −126.73096 |  | 0.0259 |
| VASP | r2scan+rvv10 | 600 | Au2Zn1Ag1 | 16.256 | 165 | −126.76214 | −0.031 | 0.0093 |
| VASP | r2scan+rvv10 (spin) | 500 | Au8Hg1Na3 | 20.239 | 5 | −457.23284 |  | 0.1447 |
| VASP | r2scan+rvv10 | 600 | Au8Hg1Na3 | 19.809 | 8 | −457.14643 | 0.013 | 0.0211 |
| VASP | r2scan+rvv10 (spin) | 500 | Au8Hg1Na3 | 19.809 | 16 | −457.27569 |  | 0.1457 |
| VASP | r2scan+rvv10 | 500 | Au8Hg1Na3 | 19.809 | 16 | −457.27568 |  | 0.1450 |
| VASP | r2scan+rvv10 | 600 | Au8Hg1Na3 | 19.809 | 28 | −457.25711 | −0.215 | 0.1474 |
| VASP | r2scan+rvv10 (spin) | 500 | Na3Tl1Au8 | 20.520 | 5 | −460.97585 |  | 0.1210 |
| VASP | r2scan+rvv10 | 600 | Na3Tl1Au8 | 20.190 | 8 | −460.97087 | −0.014 | 0.0070 |
| VASP | r2scan+rvv10 (spin) | 500 | Na3Tl1Au8 | 20.190 | 16 | −461.01485 |  | 0.2136 |
| VASP | r2scan+rvv10 | 500 | Na3Tl1Au8 | 20.190 | 16 | −461.01484 |  | 0.2131 |
| VASP | r2scan+rvv10 | 600 | Na3Tl1Au8 | 20.190 | 28 | −460.99208 | −0.276 | 0.2528 |
| VASP | r2scan+rvv10 | 600 | Na3Tl1Au8 | 20.055 | 28 | −461.06790 | 0.045 | 0.0168 |
| VASP | r2scan+rvv10 (spin) | 500 | Na2Au4 | 20.309 | 8 | −206.28670 |  | 0.0000 |
| VASP | r2scan+rvv10 | 600 | Na2Au4 | 19.809 | 8 | −206.32498 | 0.049 | 0.0000 |
| VASP | r2scan+rvv10 (spin) | 500 | Na2Au4 | 19.809 | 16 | −206.42751 |  | 0.0000 |
| VASP | r2scan+rvv10 | 500 | Na2Au4 | 19.809 | 16 | −206.42750 |  | 0.0000 |
| VASP | r2scan+rvv10 | 600 | Na2Au4 | 19.809 | 20 | −206.40251 | −0.011 | 0.0000 |
| VASP | r2scan+rvv10 (spin) | 500 | Au2Tl2 | 24.145 | 20 | −204.35172 |  | 0.1104 |
| VASP | r2scan+rvv10 | 600 | Au2Tl2 | 23.017 | 28 | −204.34654 | 0.014 | 0.0062 |
| VASP | r2scan+rvv10 (spin) | 500 | Au2Tl2 | 23.017 | 84 | −204.21382 |  | 0.1192 |
| VASP | r2scan+rvv10 | 500 | Au2Tl2 | 23.017 | 84 | −204.21381 |  | 0.1165 |
| VASP | r2scan+rvv10 | 600 | Au2Tl2 | 23.017 | 342 | −204.23861 | 0.277 | 0.0859 |
| VASP | r2scan+rvv10 (spin) | 500 | O8 | 12.975 | 12 | −45.84282 |  | 0.6843 |
| VASP | r2scan+rvv10 (spin) | 600 | O8 | 16.454 | 12 | −46.56325 | 0.070 | 0.0352 |
| VASP | r2scan+rvv10 (spin) | 600 | O8 | 16.393 | 9 | −46.56359 | 0.007 | 0.0042 |
| VASP | r2scan+rvv10 | 500 | O8 | 16.393 | 9 | −40.87265 |  | 0.2181 |
| VASP | r2scan+rvv10 (spin) | 500 | O8 | 16.393 | 9 | −46.54343 |  | 0.1065 |
| VASP | r2scan+rvv10 (spin) | 500 | O8 | 16.393 | 9 | −46.54144 |  | 0.0978 |
| VASP | r2scan+rvv10 (spin) | 500 | O16 | 16.393 | 9 | −93.06973 |  | 0.0946 |
| VASP | r2scan+rvv10 (spin) | 500 | O16 | 16.393 | 10 | −93.08538 |  | 0.0902 |
| VASP | r2scan+rvv10 (spin) | 600 | O8 | 16.393 | 26 | −46.56325 | −0.108 | 0.0045 |
| VASP | r2scan+rvv10 (spin) | 500 | O8 | 12.975 | 24 | −45.84319 |  | 0.6848 |
| VASP | r2scan+rvv10 (spin) | 500 | O8 | 12.975 | 24 | −46.15198 |  | 0.6853 |
| VASP | r2scan+rvv10 (spin) | 500 | O16 | 12.975 | 22 | −92.15458 |  | 0.7489 |
| VASP | r2scan+rvv10 (spin) | 500 | Ti12O22 | 11.303 | 9 | −418.85094 |  | 0.6319 |
| VASP | r2scan+rvv10 (spin) | 600 | Ti12O22 | 11.242 | 9 | −419.09892 | 0.030 | 0.0297 |
| VASP | r2scan+rvv10 | 500 | Ti12O22 | 11.242 | 14 | −418.87464 |  | 0.2488 |
| VASP | r2scan+rvv10 (spin) | 500 | Ti12O22 | 11.242 | 14 | −418.97996 |  | 0.0702 |
| VASP | r2scan+rvv10 (spin) | 500 | Ti12O22 | 11.242 | 14 | −418.98081 |  | 0.0982 |
| VASP | r2scan+rvv10 (spin) | 500 | Ti12O22 | 11.242 | 14 | −418.98082 |  | 0.0890 |
| VASP | r2scan+rvv10 (spin) | 500 | Ti12O22 | 11.242 | 14 | −418.98077 |  | 0.0833 |
| VASP | r2scan+rvv10 (spin) | 500 | Ti12O22 | 11.242 | 14 | −418.97996 |  | 0.0703 |
| VASP | r2scan+rvv10 (spin) | 500 | Ti12O22 | 11.242 | 14 | −418.97996 |  | 0.0708 |
| VASP | r2scan+rvv10 (spin) | 500 | Ti12O22 | 11.242 | 14 | −418.94822 |  | 0.1330 |
| VASP | r2scan+rvv10 (spin) | 600 | Ti12O22 | 11.242 | 48 | −419.09692 | 0.036 | 0.0789 |
| VASP | r2scan+rvv10 (spin) | 500 | Ti4O8 | 10.222 | 16 | −146.40333 |  | 0.0331 |
| VASP | r2scan+rvv10 | 600 | Ti4O8 | 10.145 | 12 | −146.45188 | 0.024 | 0.0081 |
| VASP | r2scan+rvv10 | 600 | Ti4O8 | 10.145 | 39 | −146.45347 | 0.033 | 0.0082 |
| VASP | r2scan+rvv10 (spin) | 500 | Ti8O16 | 10.725 | 8 | −292.72990 |  | 0.1149 |
| VASP | r2scan+rvv10 | 600 | Ti8O16 | 10.644 | 8 | −292.81670 | 0.090 | 0.0225 |
| VASP | r2scan+rvv10 | 600 | Ti8O16 | 10.644 | 24 | −292.81963 | 0.085 | 0.0212 |
| VASP | r2scan+rvv10 (spin) | 500 | Ti2O4 | 10.403 | 15 | −73.14892 |  | 0.0108 |
| VASP | r2scan+rvv10 | 600 | Ti2O4 | 10.331 | 12 | −73.17050 | 0.100 | 0.0048 |
| VASP | r2scan+rvv10 | 600 | Ti2O4 | 10.331 | 42 | −73.17343 | 0.074 | 0.0068 |
| VASP | r2scan+rvv10 (spin) | 500 | Au2Tl6 | 27.401 | 11 | −414.38655 |  | 0.1940 |
| VASP | r2scan+rvv10 | 600 | Au2Tl6 | 26.396 | 15 | −414.83175 | −0.023 | 0.0094 |
| VASP | r2scan+rvv10 | 600 | Au2Tl6 | 26.396 | 52 | −414.67992 | 0.277 | 0.0635 |
| VASP | r2scan+rvv10 | 600 | Au2Tl6 | 26.418 | 52 | −414.74492 | −0.029 | 0.0060 |
| VASP | r2scan+rvv10 (spin) | 500 | Na4Ti8O16 | 10.320 | 9 | −311.25242 |  | 0.3409 |
| VASP | r2scan+rvv10 (spin) | 600 | Na4Ti8O16 | 10.324 | 12 | −311.39446 | 0.015 | 0.0269 |
| VASP | r2scan+rvv10 | 500 | Na4Ti8O16 | 10.324 | 18 | −310.90613 |  | 0.1568 |
| VASP | r2scan+rvv10 (spin) | 500 | Na4Ti8O16 | 10.324 | 18 | −311.33765 |  | 0.0591 |
| VASP | r2scan+rvv10 (spin) | 500 | Na4Ti8O16 | 10.324 | 18 | −311.27113 |  | 0.1248 |
| VASP | r2scan+rvv10 (spin) | 500 | Na4Ti8O16 | 10.324 | 18 | −311.28063 |  | 0.0943 |
| VASP | r2scan+rvv10 (spin) | 500 | Na4Ti8O16 | 10.324 | 18 | −311.25657 |  | 0.0943 |
| VASP | r2scan+rvv10 (spin) | 500 | Na4Ti8O16 | 10.324 | 18 | −311.28580 |  | 0.1221 |
| VASP | r2scan+rvv10 (spin) | 500 | Na4Ti8O16 | 10.324 | 18 | −311.25844 |  | 0.1284 |
| VASP | r2scan+rvv10 (spin) | 600 | Na4Ti8O16 | 10.324 | 44 | −311.39026 | −0.006 | 0.0251 |
| VASP | r2scan+rvv10 (spin) | 500 | Zn1Au2 | 16.460 | 26 | −107.83384 |  | 0.0785 |
| VASP | r2scan+rvv10 | 600 | Zn1Au2 | 16.029 | 40 | −107.86064 | −0.003 | 0.0034 |
| VASP | r2scan+rvv10 (spin) | 500 | Zn1Au2 | 16.029 | 93 | −107.83729 |  | 0.0024 |
| VASP | r2scan+rvv10 | 500 | Zn1Au2 | 16.029 | 93 | −107.83729 |  | 0.0006 |
| VASP | r2scan+rvv10 | 600 | Zn1Au2 | 16.029 | 363 | −107.86484 | 0.148 | 0.0042 |
| VASP | r2scan+rvv10 (spin) | 500 | Zn8Au24 | 16.818 | 6 | −1258.71088 |  | 0.0884 |
| VASP | r2scan+rvv10 | 600 | Zn8Au24 | 16.375 | 6 | −1259.00347 | 0.009 | 0.0092 |
| VASP | r2scan+rvv10 (spin) | 500 | Zn8Au24 | 16.375 | 10 | −1259.09262 |  | 0.0616 |
| VASP | r2scan+rvv10 | 500 | Zn8Au24 | 16.375 | 10 | −1259.09263 |  | 0.0634 |
| VASP | r2scan+rvv10 | 600 | Zn8Au24 | 16.375 | 18 | −1259.03930 | 0.037 | 0.0325 |
| VASP | r2scan+rvv10 (spin) | 500 | Hg10Tl2 | 27.509 | 8 | −592.47629 |  | 0.0950 |
| VASP | r2scan+rvv10 | 600 | Hg10Tl2 | 25.748 | 12 | −592.23804 | 0.053 | 0.0171 |
| VASP | r2scan+rvv10 | 600 | Hg10Tl2 | 25.415 | 10 | −592.83770 | −0.056 | 0.0096 |
| VASP | r2scan+rvv10 (spin) | 500 | Hg10Tl2 | 25.415 | 24 | −592.24160 |  | 0.0396 |
| VASP | r2scan+rvv10 | 500 | Hg10Tl2 | 25.415 | 24 | −592.24159 |  | 0.0395 |
| VASP | r2scan+rvv10 | 600 | Hg10Tl2 | 25.415 | 36 | −592.29709 | 0.648 | 0.0475 |
| VASP | r2scan+rvv10 | 600 | Hg10Tl2 | 25.792 | 36 | −592.49073 | 0.061 | 0.0046 |
| VASP | r2scan+rvv10 (spin) | 500 | Na1Tl1Au4 | 20.816 | 8 | −254.58607 |  | 0.0845 |
| VASP | r2scan+rvv10 | 600 | Na1Tl1Au4 | 20.453 | 8 | −254.61597 | 0.058 | 0.0092 |
| VASP | r2scan+rvv10 (spin) | 500 | Na1Tl1Au4 | 20.453 | 16 | −254.63112 |  | 0.0478 |
| VASP | r2scan+rvv10 | 500 | Na1Tl1Au4 | 20.453 | 16 | −254.63111 |  | 0.0500 |
| VASP | r2scan+rvv10 | 600 | Na1Tl1Au4 | 20.453 | 20 | −254.65794 | −0.441 | 0.0741 |
| VASP | r2scan+rvv10 (spin) | 500 | Tl4Au2 | 25.688 | 9 | −309.18381 |  | 0.2165 |
| VASP | r2scan+rvv10 | 600 | Tl4Au2 | 24.694 | 9 | −309.58242 | 0.061 | 0.0127 |
| VASP | r2scan+rvv10 (spin) | 500 | Tl4Au2 | 24.694 | 27 | −309.48160 |  | 0.0898 |
| VASP | r2scan+rvv10 | 500 | Tl4Au2 | 24.694 | 27 | −309.48159 |  | 0.0869 |
| VASP | r2scan+rvv10 | 600 | Tl4Au2 | 24.694 | 40 | −309.43702 | 0.441 | 0.0847 |
| VASP | r2scan+rvv10 (spin) | 500 | Au9Zn4 | 16.560 | 8 | −480.63650 |  | 0.0918 |
| VASP | r2scan+rvv10 | 600 | Au9Zn4 | 16.199 | 11 | −480.75786 | −0.014 | 0.0033 |
| VASP | r2scan+rvv10 (spin) | 500 | Au9Zn4 | 16.199 | 28 | −480.82172 |  | 0.0727 |
| VASP | r2scan+rvv10 | 500 | Au9Zn4 | 16.199 | 28 | −480.82172 |  | 0.0620 |
| VASP | r2scan+rvv10 | 600 | Au9Zn4 | 16.199 | 50 | −480.85852 | 0.087 | 0.0769 |
| VASP | r2scan+rvv10 (spin) | 500 | Tl2Hg4Au2 | 24.692 | 15 | −399.08031 |  | 0.0841 |
| VASP | r2scan+rvv10 | 600 | Tl2Hg4Au2 | 23.742 | 17 | −399.30824 | 0.020 | 0.0079 |
| VASP | r2scan+rvv10 (spin) | 500 | Tl2Hg4Au2 | 23.742 | 44 | −399.11838 |  | 0.0522 |
| VASP | r2scan+rvv10 | 500 | Tl2Hg4Au2 | 23.742 | 44 | −399.11838 |  | 0.0509 |
| VASP | r2scan+rvv10 | 600 | Tl2Hg4Au2 | 23.742 | 84 | −399.15411 | 0.517 | 0.0647 |
